# A search for the first reaction for Fr: Fr5Hg

Its self-consistent runs, the preliminary ones and those for corrections included. Energies and band edges depend on the cutoff and k-points, and different programs and functionals share no zero
| Program | Functional | Cutoff (eV) | Cell | Å³/atom | k-points | Energy (eV) | Pressure (GPa) | Largest force (eV/Å) |
| --- | --- | --- | --- | --- | --- | --- | --- | --- |
| VASP | r2scan+rvv10 | 600 | C1O2 | 650.000 | 1 | −25.19197 | −0.000 | 0.0064 |
| VASP | r2scan+rvv10 | 600 | C1O2 | 650.000 | 1 | −25.19196 | −0.000 | 0.0066 |
| VASP | r2scan+rvv10 (spin) | 500 | C4O8 | 17.268 | 4 | −101.83379 |  | 0.3835 |
| VASP | r2scan+rvv10 | 600 | C4O8 | 13.412 | 4 | −102.13508 | −0.073 | 0.0234 |
| VASP | r2scan+rvv10 | 600 | C4O8 | 13.446 | 4 | −102.13466 | −0.009 | 0.0005 |
| VASP | r2scan+rvv10 | 600 | C4O8 | 13.446 | 15 | −102.13500 | −0.185 | 0.0004 |
| VASP | r2scan+rvv10 (spin) | 500 | C4O8 | 14.733 | 6 | −102.00402 |  | 0.3249 |
| VASP | r2scan+rvv10 | 600 | C4O8 | 13.441 | 4 | −102.13432 | −0.039 | 0.0099 |
| VASP | r2scan+rvv10 | 600 | C4O8 | 13.441 | 15 | −102.13514 | −0.208 | 0.0097 |
| VASP | r2scan+rvv10 (spin) | 500 | C2O4 | 14.759 | 18 | −50.96311 |  | 0.3321 |
| VASP | r2scan+rvv10 | 600 | C2O4 | 13.429 | 15 | −51.01568 | −0.078 | 0.0307 |
| VASP | r2scan+rvv10 | 600 | C2O4 | 13.429 | 60 | −51.01582 | −0.232 | 0.0301 |
| VASP | r2scan+rvv10 (spin) | 500 | Fr1C8 | 14.845 | 8 | −141.40923 |  | 0.1503 |
| VASP | r2scan+rvv10 | 600 | Fr1C8 | 14.511 | 15 | −141.46972 | −0.034 | 0.0033 |
| VASP | r2scan+rvv10 | 600 | Fr1C8 | 14.511 | 40 | −141.47900 | −0.447 | 0.0726 |
| VASP | r2scan+rvv10 (spin) | 500 | C12Fr2 | 13.821 | 10 | −243.33969 |  | 0.0096 |
| VASP | r2scan+rvv10 | 600 | C12Fr2 | 13.882 | 10 | −243.46681 | −0.004 | 0.0012 |
| VASP | r2scan+rvv10 | 600 | C12Fr2 | 13.882 | 36 | −243.24453 | 0.395 | 0.0265 |
| VASP | r2scan+rvv10 (spin) | 500 | Fr21O3 | 101.151 | 4 | −1327.85092 |  | 0.1559 |
| VASP | r2scan+rvv10 | 600 | Fr21O3 | 86.850 | 4 | −1327.84035 | −0.008 | 0.0391 |
| VASP | r2scan+rvv10 | 600 | Fr21O3 | 86.850 | 9 | −1327.92869 | 0.001 | 0.0546 |
| VASP | r2scan+rvv10 (spin) | 500 | Fr1C6 | 14.289 | 10 | −121.54848 |  | 0.0055 |
| VASP | r2scan+rvv10 | 600 | Fr1C6 | 13.907 | 15 | −121.70702 | −0.133 | 0.0125 |
| VASP | r2scan+rvv10 | 600 | Fr1C6 | 13.907 | 48 | −121.60155 | 0.266 | 0.0600 |
| VASP | r2scan+rvv10 (spin) | 500 | Fr18O4 | 81.388 | 3 | −1151.24124 |  | 0.1087 |
| VASP | r2scan+rvv10 (spin) | 600 | Fr18O4 | 71.662 | 4 | −1151.28400 | −0.005 | 0.0327 |
| VASP | r2scan+rvv10 (spin) | 600 | Fr18O4 | 71.930 | 4 | −1151.28531 | −0.013 | 0.0158 |
| VASP | r2scan+rvv10 | 600 | Fr18O4 | 71.930 | 15 | −1151.26138 | −0.005 | 0.0307 |
| VASP | r2scan+rvv10 (spin) | 500 | Fr2C16 | 14.244 | 8 | −283.01771 |  | 0.1068 |
| VASP | r2scan+rvv10 | 600 | Fr2C16 | 14.514 | 12 | −283.05590 | 0.029 | 0.0103 |
| VASP | r2scan+rvv10 | 600 | Fr2C16 | 14.514 | 48 | −283.04556 | 0.022 | 0.1914 |
| VASP | r2scan+rvv10 | 600 | Fr2C16 | 14.477 | 48 | −283.04994 | −0.015 | 0.0322 |
| VASP | r2scan+rvv10 (spin) | 500 | Fr6O2 | 70.805 | 4 | −389.64771 |  | 0.1524 |
| VASP | r2scan+rvv10 (spin) | 600 | Fr6O2 | 58.564 | 6 | −389.88181 | 0.002 | 0.0016 |
| VASP | r2scan+rvv10 (spin) | 600 | Fr6O2 | 58.563 | 6 | −389.88180 | −0.000 | 0.0005 |
| VASP | r2scan+rvv10 (spin) | 600 | Fr6O2 | 58.699 | 6 | −389.88175 | −0.007 | 0.0061 |
| VASP | r2scan+rvv10 | 500 | Fr6O2 | 58.699 | 12 | −389.88430 |  | 0.0086 |
| VASP | r2scan+rvv10 (spin) | 500 | Fr6O2 | 58.699 | 12 | −389.88430 |  | 0.0103 |
| VASP | r2scan+rvv10 (spin) | 600 | Fr6O2 | 58.699 | 20 | −389.86692 | −0.032 | 0.0150 |
| VASP | r2scan+rvv10 (spin) | 500 | Fr2 | 120.883 | 8 | −123.83159 |  | 0.0000 |
| VASP | r2scan+rvv10 | 600 | Fr2 | 114.678 | 18 | −123.84786 | 0.009 | 0.0000 |
| VASP | r2scan+rvv10 | 600 | Fr2 | 114.678 | 56 | −123.83460 | −0.013 | 0.0000 |
| VASP | r2scan+rvv10 (spin) | 500 | Fr4 | 119.090 | 6 | −247.67135 |  | 0.0100 |
| VASP | r2scan+rvv10 (spin) | 600 | Fr4 | 110.432 | 9 | −247.60351 | −0.006 | 0.0016 |
| VASP | r2scan+rvv10 | 500 | Fr4 | 110.432 | 16 | −247.61547 |  | 0.0064 |
| VASP | r2scan+rvv10 (spin) | 500 | Fr4 | 110.432 | 16 | −247.64415 |  | 0.0033 |
| VASP | r2scan+rvv10 (spin) | 500 | Fr4 | 110.432 | 16 | −247.61549 |  | 0.0064 |
| VASP | r2scan+rvv10 (spin) | 500 | Fr4 | 110.432 | 16 | −247.61551 |  | 0.0062 |
| VASP | r2scan+rvv10 (spin) | 500 | Fr8 | 110.432 | 12 | −495.34097 |  | 0.0069 |
| VASP | r2scan+rvv10 (spin) | 500 | Fr4 | 110.432 | 20 | −247.66990 |  | 0.0068 |
| VASP | r2scan+rvv10 (spin) | 500 | Fr4 | 110.432 | 20 | −247.66990 |  | 0.0069 |
| VASP | r2scan+rvv10 (spin) | 500 | Fr4 | 110.432 | 16 | −247.61548 |  | 0.0064 |
| VASP | r2scan+rvv10 | 600 | Fr4 | 116.622 | 10 | −247.56889 | 0.001 | 0.0036 |
| VASP | r2scan+rvv10 (spin) | 600 | Fr4 | 110.432 | 60 | −247.66285 | 0.053 | 0.0061 |
| VASP | r2scan+rvv10 | 600 | Fr4 | 116.622 | 52 | −247.65486 | −0.050 | 0.0098 |
| VASP | r2scan+rvv10 (spin) | 500 | Fr8 | 118.684 | 4 | −495.58165 |  | 0.0204 |
| VASP | r2scan+rvv10 | 600 | Fr8 | 113.425 | 7 | −495.34398 | 0.016 | 0.0098 |
| VASP | r2scan+rvv10 | 600 | Fr8 | 113.425 | 37 | −495.34680 | −0.006 | 0.0098 |
| VASP | r2scan+rvv10 (spin) | 500 | Fr1C12 | 11.225 | 10 | −180.84863 |  | 0.0894 |
| VASP | r2scan+rvv10 | 600 | Fr1C12 | 11.526 | 10 | −180.93174 | 0.022 | 0.0023 |
| VASP | r2scan+rvv10 | 600 | Fr1C12 | 11.526 | 36 | −180.87367 | 0.013 | 0.0307 |
| VASP | r2scan+rvv10 (spin) | 500 | Fr44O12 | 77.233 | 2 | −2834.24591 |  | 0.1531 |
| VASP | r2scan+rvv10 (spin) | 500 | Fr24O4 | 91.914 | 2 | −1522.86013 |  | 0.1016 |
| VASP | r2scan+rvv10 (spin) | 600 | Fr24O4 | 80.777 | 3 | −1522.78771 | −0.007 | 0.0383 |
| VASP | r2scan+rvv10 | 600 | Fr24O4 | 80.777 | 10 | −1522.65503 | −0.006 | 0.0311 |
